# Phonons of BaSe in DFT: Ba5VSe4N2

Calculated with VASP (r²SCAN+rVV10) and phonopy.

## The displacements

| Run | Atom | Displacement (Å) | Energy above the undisplaced cell (meV) | Restoring force over displacement (eV/Å²) | Electronic steps |
| --- | --- | --- | --- | --- | --- |
| 1 | Se 1 | −0.0063 −0.0000 −0.0190 | 0.71 | 3.559 | 12 |
| 2 | Ba 14 | −0.0063 −0.0000 −0.0190 | 0.82 | 4.104 | 12 |
| 3 | Se 1 | 0.0063 0.0000 0.0190 | 0.71 | 3.559 | 13 |
| 4 | Ba 14 | 0.0063 0.0000 0.0190 | 0.82 | 4.107 | 13 |

## The run that the report quotes

```
DAV:   6    -0.601923447097E+03    0.34342E-02   -0.10051E-02  2776   0.267E-01    0.646E-02
DAV:   7    -0.601923713321E+03   -0.26622E-03   -0.24748E-03  2656   0.130E-01    0.694E-02
DAV:   8    -0.601923729313E+03   -0.15992E-04   -0.17311E-04  3424   0.414E-02    0.447E-02
DAV:   9    -0.601923700709E+03    0.28603E-04   -0.31552E-04  2616   0.444E-02    0.215E-02
DAV:  10    -0.601923698795E+03    0.19149E-05   -0.89998E-05  2824   0.303E-02    0.393E-03
DAV:  11    -0.601923702484E+03   -0.36894E-05   -0.10729E-05  2232   0.812E-03    0.860E-03
DAV:  12    -0.601923703176E+03   -0.69246E-06   -0.92587E-07  1360   0.477E-03
   1 F= -.60192370E+03 E0= -.60192370E+03  d E =-.349298E-25
```

```
  FREE ENERGIE OF THE ION-ELECTRON SYSTEM (eV)
  ---------------------------------------------------
  free  energy   TOTEN  =      -601.92370318 eV

  energy  without entropy=     -601.92370318  energy(sigma->0) =     -601.92370318
 POSITION                                       TOTAL-FORCE (eV/Angst)
 -----------------------------------------------------------------------------------
     -0.00000      0.00000      0.00000         0.001661      0.000855      0.001712
     -3.30706      3.30706     -6.61412        -0.005645     -0.000270     -0.004121
     -3.30706      6.61412     -3.30706        -0.001055      0.001052      0.001057
     -3.30706      9.92118      0.00000        -0.002290     -0.001825     -0.000124
     -3.30706      3.30706     -0.00000        -0.000987      0.001048      0.001058
     -9.92118      3.30706     -6.61412        -0.001330      0.000827     -0.004817
     -9.92118      6.61412     -3.30706        -0.000649     -0.000114     -0.015602
     -9.92118      9.92118     -0.00000         0.000872     -0.001461      0.001569
     -6.61412      3.30706     -3.30706         0.000890     -0.001518      0.001587
     -6.61412      6.61412      0.00000        -0.000612     -0.000083     -0.017757
     -9.92118      9.92118     -6.61412        -0.001380      0.000751     -0.004793
     -6.61412      6.61412     -6.61412        -0.005535     -0.000204     -0.004186
     -6.61412      9.92118     -3.30706         0.001633      0.000817      0.001699
     -9.92751      6.61412     -6.63310         0.025611     -0.000411      0.077980
     -9.92118      9.92118     -3.30706         0.000300     -0.008047     -0.003927
     -9.92118      3.30706     -3.30706         0.000052      0.008984     -0.003701
     -9.92118      6.61412      0.00000        -0.009357      0.000114     -0.011200
     -3.30706      6.61412     -6.61412        -0.003232      0.002584      0.000834
     -6.61412      6.61412     -3.30706        -0.009552      0.000078     -0.011369
     -6.61412      9.92118      0.00000        -0.000092      0.008547     -0.003321
     -6.61412      3.30706     -0.00000         0.000207     -0.008777     -0.003945
     -3.30706      6.61412      0.00000         0.007817      0.000459     -0.000957
     -6.61412      9.92118     -6.61412        -0.001226     -0.002683      0.001237
     -6.61412      3.30706     -6.61412        -0.002472      0.002814      0.000653
     -3.30706      9.92118     -3.30706        -0.000903     -0.003247      0.000899
     -3.30706      3.30706     -3.30706         0.007276     -0.000290     -0.000464
 -----------------------------------------------------------------------------------
    total drift:                                0.000253      0.000123      0.000039
```

## Frequencies at the wave vectors that the supercell holds, in THz

(0.231, 0.308, −0.154): 1.67 1.97 2.94 3.43 3.49 3.94

(0.385, −0.154, 0.077): 2.03 2.29 3.12 3.34 3.51 4.07

Further known sources of error: the phonons' missing dipole–dipole term.
